# Phonons of AlAsO4 in DFT: AlAsXeO5

Calculated with VASP (r²SCAN+rVV10) and phonopy.

## The displacements

| Run | Atom | Displacement (Å) | Energy above the undisplaced cell (meV) | Restoring force over displacement (eV/Å²) | Electronic steps |
| --- | --- | --- | --- | --- | --- |
| 1 | O 1 | 0.0200 0.0000 0.0000 | 5.19 | 14.020 | 13 |
| 2 | O 1 | −0.0100 0.0173 0.0000 | 9.77 | 37.829 | 14 |
| 3 | O 1 | 0.0000 0.0000 0.0200 | 5.95 | 18.646 | 13 |
| 4 | O 25 | 0.0200 0.0000 0.0000 | 4.53 | 10.336 | 13 |
| 5 | O 25 | −0.0100 0.0173 0.0000 | 8.38 | 29.857 | 14 |
| 6 | O 25 | 0.0000 0.0000 0.0200 | 7.26 | 23.180 | 13 |
| 7 | Al 49 | 0.0200 0.0000 0.0000 | 7.92 | 27.434 | 13 |
| 8 | Al 49 | 0.0000 0.0000 0.0200 | 8.29 | 29.376 | 13 |
| 9 | As 61 | 0.0200 0.0000 0.0000 | 12.50 | 50.240 | 13 |
| 10 | As 61 | 0.0000 0.0000 0.0200 | 13.05 | 53.034 | 15 |
| 11 | O 1 | −0.0200 0.0000 0.0000 | 5.18 | 13.739 | 13 |
| 12 | O 1 | 0.0100 −0.0173 0.0000 | 9.61 | 34.972 | 13 |
| 13 | O 1 | 0.0000 0.0000 −0.0200 | 6.15 | 17.721 | 14 |
| 14 | O 25 | −0.0200 0.0000 0.0000 | 4.45 | 10.457 | 13 |
| 15 | O 25 | 0.0100 −0.0173 0.0000 | 8.10 | 28.358 | 14 |
| 16 | O 25 | 0.0000 0.0000 −0.0200 | 7.12 | 24.641 | 13 |
| 17 | Al 49 | −0.0200 0.0000 0.0000 | 8.25 | 29.190 | 14 |
| 18 | As 61 | −0.0200 0.0000 0.0000 | 13.04 | 53.263 | 12 |
| 19 | Al 49 | 0.0000 0.0000 −0.0200 | 8.29 | 29.371 | 13 |
| 20 | As 61 | 0.0000 0.0000 −0.0200 | 13.05 | 53.034 | 13 |

## The run that the report quotes

```
DAV:   6    -0.686465785093E+03    0.11320E-03   -0.95002E-04  1104   0.162E-01    0.806E-02
DAV:   7    -0.686465690416E+03    0.94678E-04   -0.17929E-04   888   0.652E-02    0.302E-02
DAV:   8    -0.686465742915E+03   -0.52499E-04   -0.51253E-05   936   0.292E-02    0.402E-02
DAV:   9    -0.686465692062E+03    0.50853E-04   -0.59769E-06   576   0.114E-02    0.133E-02
DAV:  10    -0.686465725261E+03   -0.33199E-04   -0.91336E-07   456   0.731E-03    0.189E-02
DAV:  11    -0.686465713987E+03    0.11274E-04   -0.84620E-07   440   0.309E-03    0.681E-03
DAV:  12    -0.686465711851E+03    0.21364E-05   -0.23663E-07   440   0.299E-03
   1 F= -.68646571E+03 E0= -.68646571E+03  d E =-.815023E-40
```

```
  FREE ENERGIE OF THE ION-ELECTRON SYSTEM (eV)
  ---------------------------------------------------
  free  energy   TOTEN  =      -686.46571185 eV

  energy  without entropy=     -686.46571185  energy(sigma->0) =     -686.46571185
 POSITION                                       TOTAL-FORCE (eV/Angst)
 -----------------------------------------------------------------------------------
      1.72034      0.45677      0.49549        -0.130619      0.158331     -0.046621
      6.68751      0.45677      0.49549         0.018458      0.001808      0.011149
     -0.76325      4.75847      0.49549         0.005154     -0.012125      0.009949
      4.20392      4.75847      0.49549         0.004615      0.010129      0.010566
      3.71142      1.26147      7.95865         0.001212     -0.006316     -0.000809
      8.67859      1.26147      7.95865         0.007398      0.012278      0.033600
      1.22784      5.56317      7.95865        -0.007593      0.001269      0.010090
      6.19501      5.56317      7.95865        -0.002333      0.001667      0.010241
      2.01899      2.58345      4.22706        -0.003162     -0.002334      0.013698
      6.98616      2.58345      4.22706         0.004959     -0.006141      0.007600
     -0.46459      6.88515      4.22706         0.002313     -0.004826      0.010696
      4.50257      6.88515      4.22706        -0.002614     -0.003761      0.012673
     -0.46459      1.71824     10.69924        -0.548494     -0.069133     -0.166447
      4.50257      1.71824     10.69924         0.034906      0.002444     -0.004077
     -2.94818      6.01994     10.69924         0.003426     -0.001972     -0.010842
      2.01899      6.01994     10.69924         0.000856      0.009519     -0.010497
     -0.76325      3.84492      3.23608        -0.001227     -0.005199     -0.010152
      4.20392      3.84492      3.23608         0.004783     -0.000017     -0.009608
     -3.24683      8.14662      3.23608         0.000085     -0.009426     -0.000186
      1.72034      8.14662      3.23608         0.006012     -0.000047     -0.012319
      1.22784      3.04022      6.96767        -0.011360      0.001594     -0.012884
      6.19501      3.04022      6.96767         0.000453     -0.004039     -0.012987
     -1.25574      7.34192      6.96767        -0.002293     -0.005582     -0.013458
      3.71142      7.34192      6.96767        -0.004776      0.003789     -0.007778
      1.23649      2.98862      1.30442        -0.078291     -0.012663     -0.032663
      6.20366      2.98862      1.30442         0.006278     -0.001246     -0.005372
     -1.24709      7.29032      1.30442         0.003145     -0.011507     -0.007713
      3.72007      7.29032      1.30442        -0.003900      0.010300     -0.003952
     -0.72288      3.87821      8.76758        -0.008473     -0.023591      0.017419
      4.24428      3.87821      8.76758         0.010716      0.003822     -0.011660
     -3.20647      8.17991      8.76758        -0.004134     -0.009669     -0.008213
      1.76070      8.17991      8.76758         0.006011      0.001737     -0.004964
     -0.51361      1.73655      5.03601        -0.002863      0.001701     -0.007805
      4.45356      1.73655      5.03601         0.005910      0.003285     -0.000820
     -2.99719      6.03824      5.03601         0.002663      0.000570     -0.002993
      1.96998      6.03824      5.03601         0.001613      0.003575     -0.004312
      1.96998      2.56514      9.89031        -0.204523     -0.093343      0.193336
      6.93715      2.56514      9.89031         0.035302     -0.002630      0.001132
     -0.51361      6.86684      9.89031         0.004128     -0.006376      0.004515
      4.45356      6.86684      9.89031         0.000254      0.004660      0.003797
      3.72007      1.31307      2.42715         0.004646      0.004147      0.018148
      8.68724      1.31307      2.42715         0.000366     -0.003109     -0.011270
      1.23649      5.61476      2.42715        -0.003429     -0.000402      0.004211
      6.20366      5.61476      2.42715        -0.003258     -0.002821      0.004503
      1.76070      0.42348      6.15873        -0.001638      0.003662      0.002112
      6.72787      0.42348      6.15873         0.006558      0.002970      0.008327
     -0.72288      4.72517      6.15873         0.000854      0.000014      0.008753
      4.24428      4.72517      6.15873         0.001344      0.004876      0.003074
      1.12565      1.94968      5.59737         0.010411      0.003664     -0.000497
      6.09282      1.94968      5.59737        -0.005498      0.006657      0.000667
     -1.35794      6.25137      5.59737        -0.000572      0.008840      0.000630
      3.60923      6.25137      5.59737         0.004533      0.000598     -0.002852
      2.71587      0.00000      1.86579        -0.031890      0.033450     -0.035725
      7.68304      0.00000      1.86579        -0.017253     -0.014269      0.010414
      0.23229      4.30169      1.86579         0.003202      0.015030      0.016298
      5.19946      4.30169      1.86579        -0.010670      0.000251     -0.000305
     -1.35794      2.35202      9.32894        -0.065630      0.026263     -0.076776
      3.60923      2.35202      9.32894        -0.065115     -0.013314      0.045361
     -3.84152      6.65371      9.32894         0.009994     -0.000839      0.000306
      1.12565      6.65371      9.32894         0.001175     -0.008419      0.002355
      1.09894      1.93806      0.00000         1.068724     -0.004492      0.063114
      6.08611      1.93806      0.00000        -0.049170      0.004867      0.001752
     -1.36464      6.23976      0.00000        -0.008015      0.028826     -0.000458
      3.60253      6.23976      0.00000         0.001651     -0.013267      0.000320
      2.72928      0.00000      7.46315        -0.004346      0.011343      0.011221
      7.69645      0.00000      7.46315        -0.018166     -0.016441     -0.009408
      0.24570      4.30169      7.46315         0.014877      0.000321     -0.010764
      5.21287      4.30169      7.46315        -0.014873     -0.002047      0.006534
     -1.36464      2.36363      3.73158         0.003640      0.006013      0.014584
      3.60253      2.36363      3.73158         0.003507     -0.016080     -0.013401
     -3.84823      6.66532      3.73158         0.008799      0.000690     -0.003650
      1.11894      6.66532      3.73158         0.001246     -0.007518      0.001094
 -----------------------------------------------------------------------------------
    total drift:                                0.000999      0.000696     -0.000589
```

## Frequencies at the wave vectors that the supercell holds, in THz

(0.000, 0.500, 0.000): 1.82 2.14 2.31 2.98 3.00 3.44 3.79 3.85 4.05 4.68 5.18 5.23 6.01 6.30 6.79 7.10 7.68 7.90 7.98 8.45 8.67 9.49 9.91 10.16 10.38 10.38 10.63 10.64 11.42 11.60 13.83 13.92 15.15 16.67 17.40 17.80 18.74 18.97 19.15 19.21 19.32 20.30 27.06 27.24 27.28 27.35 27.49 27.57 28.88 29.27 29.31 29.61 29.65 29.96
